# Ideal strength: Y2Ta2Po, polymorph S1 (part 1 of 2)

Y2Ta2Po is treated as an alloy, with no charges.

## Ideal strength of Y2Ta2Po, polymorph S1

The ideal strength is the highest stress that a perfect crystal bears before it gives way. A real one fails at its flaws far sooner, but the ideal strength sets the limit, and shows which bonds go first and whether shear or tension is the easier way to fail.

The settings and the unstrained structure are those of the elastic constants: VASP with plane waves up to 600 eV and r²SCAN+rVV10, in a cell of 10 atoms with a 14×10×6 k-mesh. In this calculation the cell at rest has no gap, so every cell's levels are filled by linear tetrahedra, whether or not its distortion opens one. There is no spin polarisation or spin–orbit coupling. A load is applied in steps, each to the last one's relaxed cell. One strain is imposed, and the other five and the atoms relax until those stresses match the unstrained cell's, to forces under 10 meV/Å, or 20 after eight points. A relaxation starts from a guess in the open learned potential PET-MAD, where that stays near the start. That guess could break a bond too soon, so where the stress falls by over 3% straight after its highest, the step is done again without it. A load ends once its stress has fallen by about 2% from its highest, or after twelve steps, or at a step that doesn't settle. So only the first peak is found, which may be a slip or a change of structure rather than a fracture. The first pull is across the most widely spaced planes. The shear slides the most widely spaced planes along their shortest repeat, in one sense only. The cell keeps whatever symmetry the load leaves it, so a weaker way of failing that breaks that symmetry, or needs a larger cell, would be missed. The numbers of k-points and of points in the Fourier grids stay as they were, so along a stretch the k-mesh gets finer and the grids coarser.

For each point the listings have VASP's last cycle, its energy in eV and its stress, and then the largest force. The stress is in kbar, in the order xx, yy, zz, xy, yz, zx, and is positive in compression. In the tables it is multiplied by −0.1 and resolved on the load. It is the true stress, and the strain is the engineering one. Normal stresses first have the finite basis's offset taken off, which is 0.103 GPa, with tension positive, times the unstrained volume over the cell's own. The unstrained cell keeps a stress of -0.001 -0.006 -0.001 0.000 0.000 0.000 GPa, with tension positive and in the order xx, yy, zz, yz, xz, xy. Indices are the conventional cell's, and Cartesian directions refer to the frame that has x along a, y along b and z along c. The unstrained cell's last point was:

```
DAV:   5    -0.403992436576E+03   -0.35008E-07   -0.19176E-07 21636   0.688E-03
   1 F= -.40399244E+03 E0= -.40399244E+03  d E =0.000000E+00
  in kB      -1.02238    -0.97382    -1.01849     0.00000     0.00000     0.00000
```

### The pull along [0 1 0]

In Cartesian axes the pull is along (0.00, 1.00, 0.00). Each step adds a strain of 3% to the last cell. At step 4 the stress fell when the relaxation started from the guess, so that run is set aside, and from that step on the listings are of runs without one.

Step 1:

```
point 1
DAV:  19    -0.403933954572E+03   -0.21471E-06   -0.24490E-07 25176   0.586E-03
   1 F= -.40393395E+03 E0= -.40393395E+03  d E =0.000000E+00
  in kB       2.06659   -23.78788    -1.25462     0.00000     0.00000     0.00000
  largest force 53.2 meV/Å
point 2
DAV:  11    -0.403935156239E+03    0.11406E-06   -0.17133E-07 23296   0.501E-03
   1 F= -.40393516E+03 E0= -.40393516E+03  d E =0.000000E+00
  in kB      -1.27343   -24.20384    -1.11897     0.00000     0.00000     0.00000
  largest force 8.2 meV/Å
```

The last point's cell, positions and forces are:

```
  volume of cell :      268.01
      direct lattice vectors                 reciprocal lattice vectors
     4.159707826  0.000000000  0.000000000     0.240401500  0.046567963 -0.000000000
     0.000000000  0.000000000  6.000794064    -0.000000000  0.000000000  0.166644612
     2.079853913-10.736995200  0.000000000     0.000000000 -0.093135927  0.000000000

 POSITION                                       TOTAL-FORCE (eV/Angst)
 -----------------------------------------------------------------------------------
      2.07985     -8.45458      4.50060         0.000000     -0.001471      0.000000
      4.15971     -2.28241      1.50020        -0.000000      0.001471     -0.000000
      4.15971     -7.35527      1.50020        -0.000000      0.005829     -0.000000
      2.07985     -3.38173      4.50060         0.000000     -0.005829      0.000000
      2.07985      0.00000      3.00040        -0.000000      0.000000      0.000000
      2.07985      0.00000      0.00000        -0.000000     -0.000000      0.000000
      4.15971     -0.88956      4.50060        -0.000000      0.002586     -0.000000
      2.07985     -9.84744      1.50020         0.000000     -0.002586      0.000000
      2.07985     -4.67320      1.50020         0.000000      0.008194     -0.000000
      4.15971     -6.06380      4.50060        -0.000000     -0.008194     -0.000000
 -----------------------------------------------------------------------------------
    total drift:                               -0.000000      0.000000      0.000000
```

Step 2:

```
point 1
DAV:  17    -0.403767647603E+03    0.34392E-06   -0.81902E-07 30160   0.607E-03
   1 F= -.40376765E+03 E0= -.40376765E+03  d E =0.000000E+00
  in kB       1.27582   -44.00689    -0.31834     0.00000     0.00000     0.00000
  largest force 49.2 meV/Å
point 2
DAV:  13    -0.403767647216E+03    0.27097E-06   -0.46159E-06 52260   0.926E-03
   1 F= -.40376765E+03 E0= -.40376765E+03  d E =0.000000E+00
  in kB       1.34828   -43.95603    -0.23355     0.00000     0.00000     0.00000
  largest force 49.1 meV/Å
point 3
DAV:  11    -0.403768659182E+03   -0.20244E-06   -0.12760E-07 30015   0.424E-03
   1 F= -.40376866E+03 E0= -.40376866E+03  d E =0.000000E+00
  in kB      -1.08437   -44.23753    -1.14527     0.00000     0.00000     0.00000
  largest force 9.9 meV/Å
```

The last point's cell, positions and forces are:

```
  volume of cell :      272.60
      direct lattice vectors                 reciprocal lattice vectors
     4.126434307 -0.000000000  0.000000000     0.242339978  0.045211615 -0.000000000
     0.000000000  0.000000000  5.973495233     0.000000000  0.000000000  0.167406177
     2.063217154-11.059105100  0.000000000    -0.000000000 -0.090423230  0.000000000

 POSITION                                       TOTAL-FORCE (eV/Angst)
 -----------------------------------------------------------------------------------
      2.06322     -8.74948      4.48012        -0.000000      0.001329     -0.000000
      4.12643     -2.30962      1.49337         0.000000     -0.001329      0.000000
      4.12643     -7.58796      1.49337         0.000000      0.009892     -0.000000
      2.06322     -3.47115      4.48012        -0.000000     -0.009892      0.000000
      2.06322      0.00000      2.98675         0.000000     -0.000000     -0.000000
      2.06322      0.00000      0.00000         0.000000      0.000000      0.000000
      4.12643     -0.92340      4.48012         0.000000      0.008162      0.000000
      2.06322    -10.13570      1.49337        -0.000000     -0.008162      0.000000
      2.06322     -4.75697      1.49337         0.000000      0.009119     -0.000000
      4.12643     -6.30214      4.48012        -0.000000     -0.009119     -0.000000
 -----------------------------------------------------------------------------------
    total drift:                               -0.000000      0.000000     -0.000000
```

Step 3:

```
point 1
DAV:  15    -0.403510632090E+03    0.19521E-06   -0.49122E-07 30144   0.469E-03
   1 F= -.40351063E+03 E0= -.40351063E+03  d E =0.000000E+00
  in kB       0.63792   -59.36190    -0.38479     0.00000    -0.00000     0.00000
  largest force 49.0 meV/Å
point 2
DAV:  10    -0.403512141348E+03    0.32828E-06   -0.49166E-07 26808   0.694E-03
   1 F= -.40351214E+03 E0= -.40351214E+03  d E =0.000000E+00
  in kB      -1.05267   -57.52354    -1.11249     0.00000     0.00000     0.00000
  largest force 10.2 meV/Å
point 3
DAV:   7    -0.403512170943E+03    0.19886E-06   -0.13423E-06 34768   0.847E-03
   1 F= -.40351217E+03 E0= -.40351217E+03  d E =0.000000E+00
  in kB      -0.97820   -56.95193    -0.98088     0.00000    -0.00000     0.00000
  largest force 2.1 meV/Å
```

The last point's cell, positions and forces are:

```
  volume of cell :      278.17
      direct lattice vectors                 reciprocal lattice vectors
     4.119020733 -0.000000000  0.000000000     0.242776151  0.043894772 -0.000000000
     0.000000000  0.000000000  5.928722920     0.000000000  0.000000000  0.168670389
     2.059510367-11.390878200  0.000000000    -0.000000000 -0.087789544  0.000000000

 POSITION                                       TOTAL-FORCE (eV/Angst)
 -----------------------------------------------------------------------------------
      2.05951     -9.05382      4.44654         0.000000     -0.000030      0.000000
      4.11902     -2.33706      1.48218        -0.000000      0.000030      0.000000
      4.11902     -7.87145      1.48218        -0.000000     -0.001424      0.000000
      2.05951     -3.51943      4.44654         0.000000      0.001424      0.000000
      2.05951      0.00000      2.96436        -0.000000     -0.000000      0.000000
      2.05951      0.00000      0.00000        -0.000000      0.000000     -0.000000
      4.11902     -0.94085      4.44654        -0.000000      0.001833     -0.000000
      2.05951    -10.45003      1.48218         0.000000     -0.001833     -0.000000
      2.05951     -4.81719      1.48218         0.000000      0.002137      0.000000
      4.11902     -6.57369      4.44654         0.000000     -0.002137      0.000000
 -----------------------------------------------------------------------------------
    total drift:                               -0.000000      0.000000      0.000000
```

Step 4:

```
point 1
DAV:  15    -0.403145193927E+03    0.27435E-06   -0.37317E-07 28176   0.599E-03
   1 F= -.40314519E+03 E0= -.40314519E+03  d E =0.000000E+00
  in kB     -13.46342   -84.85964   -14.57571     0.00000    -0.00000     0.00000
  largest force 282.5 meV/Å
point 2
DAV:  13    -0.403223297081E+03   -0.31058E-06   -0.28524E-07 24816   0.649E-03
   1 F= -.40322330E+03 E0= -.40322330E+03  d E =0.000000E+00
  in kB      -2.23714   -58.30365    -1.19161     0.00000     0.00000     0.00000
  largest force 121.9 meV/Å
point 3
DAV:  12    -0.403231913334E+03   -0.53617E-07   -0.58096E-07 25872   0.799E-03
   1 F= -.40323191E+03 E0= -.40323191E+03  d E =0.000000E+00
  in kB      -0.24242   -47.26092     0.45110     0.00000     0.00000     0.00000
  largest force 24.1 meV/Å
point 4
DAV:   9    -0.403232212941E+03    0.27271E-06   -0.31112E-07 23588   0.579E-03
   1 F= -.40323221E+03 E0= -.40323221E+03  d E =0.000000E+00
  in kB      -0.71179   -47.65256    -0.77678     0.00000     0.00000     0.00000
  largest force 2.6 meV/Å
```

The last point's cell, positions and forces are:

```
  volume of cell :      286.57
      direct lattice vectors                 reciprocal lattice vectors
     4.177189932  0.000000009  0.000000000     0.239395387  0.042616284 -0.000000000
     0.000000000  0.000000000  5.847287203    -0.000000000  0.000000000  0.171019477
     2.088594991-11.732604496  0.000000000     0.000000000 -0.085232567  0.000000000

 POSITION                                       TOTAL-FORCE (eV/Angst)
 -----------------------------------------------------------------------------------
      2.08859     -9.37684      4.38547         0.000000     -0.001664     -0.000000
      4.17719     -2.35577      1.46182        -0.000000      0.001664     -0.000000
      4.17719     -8.30475      1.46182         0.000000     -0.002495     -0.000000
      2.08859     -3.42785      4.38547        -0.000000      0.002495     -0.000000
      2.08859      0.00000      2.92364        -0.000000      0.000000     -0.000000
      2.08859      0.00000      0.00000        -0.000000      0.000000     -0.000000
      4.17719     -0.90866      4.38547         0.000000     -0.000921      0.000000
      2.08859    -10.82395      1.46182        -0.000000      0.000921      0.000000
      2.08859     -4.80221      1.46182         0.000000     -0.002551     -0.000000
      4.17719     -6.93039      4.38547        -0.000000      0.002551     -0.000000
 -----------------------------------------------------------------------------------
    total drift:                                0.000000      0.000000      0.000000
```

The table follows the longest of each kind of bond that the unstrained crystal has, which are the contacts within 1.2 times an atom's nearest distance and under 1 Å longer than the sum of the covalent radii. Together, the steps are:

| strain (%) | stress (GPa) | energy (meV/atom) | volume (Å³/atom) | space group | longest Po–Y (Å) | longest Ta–Ta (Å) | longest Ta–Y (Å) | longest Y–Y (Å) |
| --- | --- | --- | --- | --- | --- | --- | --- | --- |
| 0.00 | -0.006 | 0.00 | 26.390 | Cmcm | 3.314 | 3.009 | 3.214 | 3.811 |
| 3.00 | 2.319 | 5.73 | 26.801 | Cmcm | 3.394 | 3.000 | 3.246 | 3.813 |
| 6.09 | 4.324 | 22.38 | 27.260 | Cmcm | 3.503 | 2.987 | 3.278 | 3.811 |
| 9.27 | 5.597 | 48.03 | 27.817 | Cmcm | 3.684 | 2.964 | 3.300 | 3.798 |
| 12.55 | 4.670 | 76.02 | 28.657 | Cmcm | 4.078 | 2.924 | 3.272 | 3.750 |

In the relaxed steps the other five stresses stay within 0.027 GPa of the unstrained cell's. The first step's rise in stress over its strain is 77.5 GPa, where the elastic tensor, calculated separately, gives 81.7 for a very small one. The work of a step is the mean of stress times volume at its two ends, times its logarithmic strain, summed over the components. Up to step 3 that comes to 47.5 meV per atom, against a rise in energy of 48.0.

The highest stress is 5.60 GPa, at step 3, so the peak lies at a strain between 6.1 and 12.6%. If the curve bends downwards, no step rises by more than the one before it, so the peak is at most 2 × 5.597 − 4.324 = 6.87 GPa. The strength is then 5.60 to 6.87 GPa. At step 4 the bond that has stretched most in proportion, which need not be the longest, is Po–Y, from 3.31 Å at rest to 4.08.

### The pull along [0 0 1]

In Cartesian axes the pull is along (0.00, 0.00, 1.00). Each step adds a strain of 3% to the last cell.

Step 1:

```
point 1
DAV:  28    -0.403908306006E+03    0.13132E-06   -0.16327E-06 33456   0.616E-03
   1 F= -.40390831E+03 E0= -.40390831E+03  d E =0.000000E+00
  in kB       4.60504     0.61084   -30.69398     0.00000     0.00000     0.00000
  largest force 11.6 meV/Å
point 2
DAV:  10    -0.403910740285E+03   -0.26307E-06   -0.12600E-06 32704   0.842E-03
   1 F= -.40391074E+03 E0= -.40391074E+03  d E =0.000000E+00
  in kB      -1.71121    -1.20857   -33.83608     0.00000     0.00000     0.00000
  largest force 6.0 meV/Å
point 3
DAV:  10    -0.403910794320E+03   -0.98084E-07   -0.20241E-07 22148   0.660E-03
   1 F= -.40391079E+03 E0= -.40391079E+03  d E =0.000000E+00
  in kB      -1.08917    -0.96500   -33.48800     0.00000     0.00000     0.00000
  largest force 1.1 meV/Å
```

The last point's cell, positions and forces are:

```
  volume of cell :      267.10
      direct lattice vectors                 reciprocal lattice vectors
     4.143754143  0.000000000  0.000000000     0.241327059  0.048087236 -0.000000000
     0.000000000  0.000000000  6.199250600    -0.000000000  0.000000000  0.161309820
     2.071877071-10.397769646  0.000000000     0.000000000 -0.096174471  0.000000000

 POSITION                                       TOTAL-FORCE (eV/Angst)
 -----------------------------------------------------------------------------------
      2.07188     -8.16533      4.64944         0.000000      0.000575      0.000000
      4.14375     -2.23244      1.54981         0.000000     -0.000575      0.000000
      4.14375     -7.10877      1.54981         0.000000     -0.000468      0.000000
      2.07188     -3.28900      4.64944         0.000000      0.000468      0.000000
      2.07188      0.00000      3.09963        -0.000000     -0.000000      0.000000
      2.07188      0.00000      0.00000        -0.000000     -0.000000      0.000000
      4.14375     -0.86492      4.64944        -0.000000      0.001146     -0.000000
      2.07188     -9.53285      1.54981         0.000000     -0.001146     -0.000000
      2.07188     -4.56963      1.54981        -0.000000     -0.000267      0.000000
      4.14375     -5.82814      4.64944        -0.000000      0.000267      0.000000
 -----------------------------------------------------------------------------------
    total drift:                               -0.000000      0.000000      0.000000
```

Step 2:

```
point 1
DAV:  29    -0.403676304578E+03   -0.26570E-06   -0.41552E-06 45376   0.121E-02
   1 F= -.40367630E+03 E0= -.40367630E+03  d E =0.000000E+00
  in kB       3.76916     2.39884   -59.00848     0.00000     0.00000     0.00000
  largest force 38.1 meV/Å
point 2
DAV:  12    -0.403678209551E+03    0.23507E-06   -0.11633E-07 23792   0.513E-03
   1 F= -.40367821E+03 E0= -.40367821E+03  d E =0.000000E+00
  in kB      -1.24468    -1.19687   -61.37129     0.00000     0.00000     0.00000
  largest force 9.2 meV/Å
```

The last point's cell, positions and forces are:

```
  volume of cell :      270.88
      direct lattice vectors                 reciprocal lattice vectors
     4.090612678 -0.000000000  0.000000000     0.244462157  0.048213031 -0.000000000
     0.000000000  0.000000000  6.385228100     0.000000000  0.000000000  0.156611476
     2.045306339-10.370640269  0.000000000    -0.000000000 -0.096426062  0.000000000

 POSITION                                       TOTAL-FORCE (eV/Angst)
 -----------------------------------------------------------------------------------
      2.04531     -8.15911      4.78892         0.000000     -0.001562     -0.000000
      4.09061     -2.21153      1.59631        -0.000000      0.001562     -0.000000
      4.09061     -7.08329      1.59631         0.000000      0.008576      0.000000
      2.04531     -3.28735      4.78892        -0.000000     -0.008576      0.000000
      2.04531      0.00000      3.19261         0.000000     -0.000000     -0.000000
      2.04531      0.00000      0.00000         0.000000     -0.000000     -0.000000
      4.09061     -0.87051      4.78892         0.000000      0.009242      0.000000
      2.04531     -9.50013      1.59631         0.000000     -0.009242      0.000000
      2.04531     -4.56027      1.59631        -0.000000     -0.002733      0.000000
      4.09061     -5.81037      4.78892        -0.000000      0.002733      0.000000
 -----------------------------------------------------------------------------------
    total drift:                               -0.000000      0.000000     -0.000000
```

Step 3:

```
point 1
DAV:  18    -0.403316944391E+03    0.59601E-07   -0.71150E-07 30856   0.653E-03
   1 F= -.40331694E+03 E0= -.40331694E+03  d E =0.000000E+00
  in kB       0.30520     1.35600   -82.34967     0.00000     0.00000     0.00000
  largest force 40.6 meV/Å
point 2
DAV:  11    -0.403317628737E+03   -0.27018E-06   -0.26683E-07 23480   0.745E-03
   1 F= -.40331763E+03 E0= -.40331763E+03  d E =0.000000E+00
  in kB      -0.95530    -0.83768   -82.81846     0.00000     0.00000     0.00000
  largest force 11.2 meV/Å
point 3
DAV:   9    -0.403317650530E+03   -0.16240E-07   -0.14052E-07 22464   0.555E-03
   1 F= -.40331765E+03 E0= -.40331765E+03  d E =0.000000E+00
  in kB      -1.05770    -1.01117   -82.87047     0.00000    -0.00000     0.00000
  largest force 1.0 meV/Å
```

The last point's cell, positions and forces are:

```
  volume of cell :      274.86
      direct lattice vectors                 reciprocal lattice vectors
     4.042827254 -0.000000010  0.000000000     0.247351652  0.048368384 -0.000000000
     0.000000000  0.000000000  6.576784900     0.000000000  0.000000000  0.152049978
     2.021413602-10.337330989  0.000000000    -0.000000000 -0.096736769  0.000000000

 POSITION                                       TOTAL-FORCE (eV/Angst)
 -----------------------------------------------------------------------------------
      2.02141     -8.14306      4.93259        -0.000000     -0.000637      0.000000
      4.04283     -2.19427      1.64420         0.000000      0.000637     -0.000000
      4.04283     -7.05920      1.64420         0.000000      0.000041     -0.000000
      2.02141     -3.27813      4.93259        -0.000000     -0.000041      0.000000
      2.02141     -0.00000      3.28839        -0.000000     -0.000000      0.000000
      2.02141     -0.00000      0.00000        -0.000000     -0.000000      0.000000
      4.04283     -0.86382      4.93259         0.000000      0.001034      0.000000
      2.02141     -9.47351      1.64420        -0.000000     -0.001034      0.000000
      2.02141     -4.55330      1.64420         0.000000      0.000277     -0.000000
      4.04283     -5.78403      4.93259        -0.000000     -0.000277     -0.000000
 -----------------------------------------------------------------------------------
    total drift:                               -0.000000      0.000000      0.000000
```

Step 4:

```
point 1
DAV:  24    -0.402857082131E+03   -0.45939E-06   -0.33907E-06 43824   0.908E-03
   1 F= -.40285708E+03 E0= -.40285708E+03  d E =0.000000E+00
  in kB       1.47728    -0.74452   -96.88661    -0.00000     0.00000     0.00000
  largest force 40.9 meV/Å
point 2
DAV:  10    -0.402858883130E+03   -0.33650E-06   -0.97981E-07 31880   0.724E-03
   1 F= -.40285888E+03 E0= -.40285888E+03  d E =0.000000E+00
  in kB      -1.48615    -0.78625   -97.92113     0.00000     0.00000     0.00000
  largest force 10.2 meV/Å
point 3
DAV:   7    -0.402858930532E+03   -0.48020E-06   -0.86777E-07 27320   0.617E-03
   1 F= -.40285893E+03 E0= -.40285893E+03  d E =0.000000E+00
  in kB      -1.13515    -0.87602   -97.74577     0.00000     0.00000     0.00000
  largest force 3.1 meV/Å
```

The last point's cell, positions and forces are:

```
  volume of cell :      278.96
      direct lattice vectors                 reciprocal lattice vectors
     3.993677058 -0.000000010  0.000000000     0.250395810  0.048490180 -0.000000000
     0.000000000  0.000000000  6.774088400     0.000000000  0.000000000  0.147621339
     1.996838504-10.311366009  0.000000000    -0.000000000 -0.096980361  0.000000000

 POSITION                                       TOTAL-FORCE (eV/Angst)
 -----------------------------------------------------------------------------------
      1.99684     -8.13054      5.08057         0.000000      0.001063     -0.000000
      3.99368     -2.18083      1.69352        -0.000000     -0.001063     -0.000000
      3.99368     -7.04758      1.69352        -0.000000     -0.000323     -0.000000
      1.99684     -3.26378      5.08057         0.000000      0.000323      0.000000
      1.99684     -0.00000      3.38704         0.000000      0.000000      0.000000
      1.99684     -0.00000      0.00000         0.000000     -0.000000      0.000000
      3.99368     -0.85678      5.08057         0.000000      0.003114      0.000000
      1.99684     -9.45459      1.69352        -0.000000     -0.003114     -0.000000
      1.99684     -4.55204      1.69352        -0.000000     -0.001759     -0.000000
      3.99368     -5.75933      5.08057         0.000000      0.001759     -0.000000
 -----------------------------------------------------------------------------------
    total drift:                               -0.000000      0.000000      0.000000
```

Step 5:

```
point 1
DAV:  21    -0.402329209107E+03   -0.42827E-06   -0.34903E-06 42784   0.801E-03
   1 F= -.40232921E+03 E0= -.40232921E+03  d E =0.000000E+00
  in kB       2.71033    -1.71573  -104.80576    -0.00000    -0.00000     0.00000
  largest force 43.8 meV/Å
point 2
DAV:  11    -0.402333074514E+03   -0.28451E-06   -0.51439E-07 27632   0.779E-03
   1 F= -.40233307E+03 E0= -.40233307E+03  d E =0.000000E+00
  in kB      -1.16199    -0.50315  -106.45293     0.00000     0.00000     0.00000
  largest force 16.0 meV/Å
point 3
DAV:   8    -0.402333149043E+03    0.30253E-06   -0.27941E-07 23464   0.602E-03
   1 F= -.40233315E+03 E0= -.40233315E+03  d E =0.000000E+00
  in kB      -1.08831    -0.84642  -106.37860     0.00000    -0.00000     0.00000
  largest force 2.1 meV/Å
```

The last point's cell, positions and forces are:

```
  volume of cell :      283.02
      direct lattice vectors                 reciprocal lattice vectors
     3.937756519 -0.000000010  0.000000000     0.253951710  0.048538380 -0.000000000
     0.000000000  0.000000000  6.977311100     0.000000000  0.000000000  0.143321687
     1.968878235-10.301126480  0.000000000    -0.000000000 -0.097076762  0.000000000

 POSITION                                       TOTAL-FORCE (eV/Angst)
 -----------------------------------------------------------------------------------
      1.96888     -8.12805      5.23298         0.000000      0.000709      0.000000
      3.93776     -2.17308      1.74433        -0.000000     -0.000709      0.000000
      3.93776     -7.05115      1.74433         0.000000      0.002132     -0.000000
      1.96888     -3.24998      5.23298        -0.000000     -0.002132     -0.000000
      1.96888     -0.00000      3.48866         0.000000     -0.000000     -0.000000
      1.96888     -0.00000      0.00000         0.000000     -0.000000      0.000000
      3.93776     -0.84728      5.23298         0.000000      0.002087     -0.000000
      1.96888     -9.45385      1.74433        -0.000000     -0.002087      0.000000
      1.96888     -4.56099      1.74433         0.000000      0.000640      0.000000
      3.93776     -5.74014      5.23298        -0.000000     -0.000640      0.000000
 -----------------------------------------------------------------------------------
    total drift:                                0.000000      0.000000      0.000000
```

Step 6:

```
point 1
DAV:  19    -0.401761787515E+03    0.27055E-06   -0.67701E-07 28488   0.588E-03
   1 F= -.40176179E+03 E0= -.40176179E+03  d E =0.000000E+00
  in kB       2.10236    -1.41116  -110.21238    -0.00000     0.00000     0.00000
  largest force 24.8 meV/Å
point 2
DAV:  10    -0.401762781692E+03   -0.37751E-06   -0.25809E-07 26528   0.554E-03
   1 F= -.40176278E+03 E0= -.40176278E+03  d E =0.000000E+00
  in kB      -0.83125    -0.77096  -111.78983     0.00000     0.00000     0.00000
  largest force 5.8 meV/Å
```

The last point's cell, positions and forces are:

```
  volume of cell :      287.15
      direct lattice vectors                 reciprocal lattice vectors
     3.875166392 -0.000000009  0.000000000     0.258053435  0.048492639 -0.000000000
     0.000000000  0.000000000  7.186630400     0.000000000  0.000000000  0.139147270
     1.937583171-10.310843065  0.000000000    -0.000000000 -0.096985280  0.000000000

 POSITION                                       TOTAL-FORCE (eV/Angst)
 -----------------------------------------------------------------------------------
      1.93758     -8.14580      5.38997         0.000000      0.002346     -0.000000
      3.87517     -2.16505      1.79666        -0.000000     -0.002346     -0.000000
      3.87517     -7.06435      1.79666         0.000000      0.003821     -0.000000
      1.93758     -3.24649      5.38997        -0.000000     -0.003821     -0.000000
      1.93758     -0.00000      3.59332         0.000000      0.000000      0.000000
      1.93758     -0.00000      0.00000         0.000000      0.000000      0.000000
      3.87517     -0.84202      5.38997        -0.000000     -0.005828      0.000000
      1.93758     -9.46883      1.79666         0.000000      0.005828     -0.000000
      1.93758     -4.57392      1.79666        -0.000000     -0.000107      0.000000
      3.87517     -5.73692      5.38997         0.000000      0.000107     -0.000000
 -----------------------------------------------------------------------------------
    total drift:                               -0.000000      0.000000      0.000000
```

Step 7:

```
point 1
DAV:  11    -0.401165408666E+03    0.56392E-07   -0.71397E-07 28280   0.692E-03
   1 F= -.40116541E+03 E0= -.40116541E+03  d E =0.000000E+00
  in kB      -1.58876    -0.11539  -113.14978     0.00000     0.00000     0.00000
  largest force 46.4 meV/Å
point 2
DAV:  10    -0.401167245598E+03   -0.24058E-06   -0.54852E-07 29248   0.572E-03
   1 F= -.40116725E+03 E0= -.40116725E+03  d E =0.000000E+00
  in kB      -1.38334    -0.82700  -112.93580     0.00000     0.00000     0.00000
  largest force 5.9 meV/Å
point 3
DAV:  10    -0.401167312036E+03    0.66026E-07   -0.24340E-07 22664   0.809E-03
   1 F= -.40116731E+03 E0= -.40116731E+03  d E =0.000000E+00
  in kB      -0.98052    -0.92211  -112.73059     0.00000     0.00000     0.00000
  largest force 1.9 meV/Å
```

The last point's cell, positions and forces are:

```
  volume of cell :      291.25
      direct lattice vectors                 reciprocal lattice vectors
     3.803253582 -0.000000009  0.000000000     0.262932770  0.048330790 -0.000000000
     0.000000000  0.000000000  7.402229300     0.000000000  0.000000000  0.135094437
     1.901626766-10.345371916  0.000000000    -0.000000000 -0.096661581  0.000000000

 POSITION                                       TOTAL-FORCE (eV/Angst)
 -----------------------------------------------------------------------------------
      1.90163     -8.18907      5.55167        -0.000000     -0.000507     -0.000000
      3.80325     -2.15630      1.85056         0.000000      0.000507     -0.000000
      3.80325     -7.08767      1.85056         0.000000      0.000506     -0.000000
      1.90163     -3.25770      5.55167        -0.000000     -0.000506     -0.000000
      1.90163     -0.00000      3.70111        -0.000000      0.000000      0.000000
      1.90163     -0.00000      0.00000        -0.000000      0.000000      0.000000
      3.80325     -0.84143      5.55167         0.000000      0.001442      0.000000
      1.90163     -9.50394      1.85056        -0.000000     -0.001442      0.000000
      1.90163     -4.59235      1.85056         0.000000      0.001864     -0.000000
      3.80325     -5.75302      5.55167        -0.000000     -0.001864      0.000000
 -----------------------------------------------------------------------------------
    total drift:                                0.000000      0.000000      0.000000
```

Step 8:

```
point 1
DAV:  10    -0.400564267764E+03   -0.34770E-06   -0.21280E-06 38096   0.705E-03
   1 F= -.40056427E+03 E0= -.40056427E+03  d E =0.000000E+00
  in kB      -3.74454    -0.35265  -112.09258     0.00000     0.00000     0.00000
  largest force 50.7 meV/Å
point 2
DAV:  11    -0.400568110045E+03    0.12054E-06   -0.58009E-07 27032   0.665E-03
   1 F= -.40056811E+03 E0= -.40056811E+03  d E =0.000000E+00
  in kB      -1.75266    -0.79173  -111.18090     0.00000    -0.00000     0.00000
  largest force 12.8 meV/Å
point 3
DAV:  10    -0.400568290313E+03   -0.16835E-06   -0.30023E-07 25744   0.618E-03
   1 F= -.40056829E+03 E0= -.40056829E+03  d E =0.000000E+00
  in kB      -0.65351    -1.00595  -110.96292     0.00000    -0.00000     0.00000
  largest force 4.4 meV/Å
```

The last point's cell, positions and forces are:

```
  volume of cell :      295.34
      direct lattice vectors                 reciprocal lattice vectors
     3.729593053 -0.000000000  0.000000000     0.268125768  0.048139544 -0.000000000
     0.000000000  0.000000000  7.624296200     0.000000000  0.000000000  0.131159647
     1.864796527-10.386471438  0.000000000    -0.000000000 -0.096279088  0.000000000

 POSITION                                       TOTAL-FORCE (eV/Angst)
 -----------------------------------------------------------------------------------
      1.86480     -8.23890      5.71822        -0.000000      0.000556      0.000000
      3.72959     -2.14757      1.90607         0.000000     -0.000556      0.000000
      3.72959     -7.11632      1.90607         0.000000     -0.000135     -0.000000
      1.86480     -3.27015      5.71822        -0.000000      0.000135      0.000000
      1.86480     -0.00000      3.81215        -0.000000      0.000000     -0.000000
      1.86480     -0.00000      0.00000        -0.000000      0.000000     -0.000000
      3.72959     -0.83676      5.71822        -0.000000      0.004359     -0.000000
      1.86480     -9.54971      1.90607         0.000000     -0.004359      0.000000
      1.86480     -4.61144      1.90607         0.000000     -0.003698      0.000000
      3.72959     -5.77503      5.71822        -0.000000      0.003698      0.000000
 -----------------------------------------------------------------------------------
    total drift:                                0.000000      0.000000     -0.000000
```

Step 9:

```
point 1
DAV:  11    -0.399960677566E+03   -0.31043E-06   -0.24320E-06 38928   0.736E-03
   1 F= -.39996068E+03 E0= -.39996068E+03  d E =0.000000E+00
  in kB       0.74085    -2.10224  -110.22115    -0.00000     0.00000     0.00000
  largest force 52.3 meV/Å
point 2
DAV:  10    -0.399961582230E+03   -0.75888E-07   -0.16092E-07 24240   0.438E-03
   1 F= -.39996158E+03 E0= -.39996158E+03  d E =0.000000E+00
  in kB      -1.62931    -0.22602  -111.74223     0.00000     0.00000     0.00000
  largest force 8.9 meV/Å
point 3
DAV:   9    -0.399961717150E+03    0.32960E-08   -0.12339E-07 22824   0.457E-03
   1 F= -.39996172E+03 E0= -.39996172E+03  d E =0.000000E+00
  in kB      -0.92051    -0.88201  -111.49579     0.00000     0.00000     0.00000
  largest force 1.0 meV/Å
```

The last point's cell, positions and forces are:

```
  volume of cell :      300.33
      direct lattice vectors                 reciprocal lattice vectors
     3.687615789 -0.000000009  0.000000000     0.271177926  0.048212124 -0.000000000
     0.000000000  0.000000000  7.853025100     0.000000000  0.000000000  0.127339463
     1.843807869-10.370835154  0.000000000    -0.000000000 -0.096424250  0.000000000

 POSITION                                       TOTAL-FORCE (eV/Angst)
 -----------------------------------------------------------------------------------
      1.84381     -8.21614      5.88977         0.000000      0.000472     -0.000000
      3.68762     -2.15469      1.96326        -0.000000     -0.000472     -0.000000
      3.68762     -7.13573      1.96326        -0.000000     -0.001043     -0.000000
      1.84381     -3.23511      5.88977         0.000000      0.001043     -0.000000
      1.84381     -0.00000      3.92651        -0.000000     -0.000000     -0.000000
      1.84381     -0.00000      0.00000        -0.000000     -0.000000     -0.000000
      3.68762     -0.79954      5.88977         0.000000      0.000965     -0.000000
      1.84381     -9.57130      1.96326        -0.000000     -0.000965     -0.000000
      1.84381     -4.63075      1.96326         0.000000      0.000643      0.000000
      3.68762     -5.74008      5.88977        -0.000000     -0.000643      0.000000
 -----------------------------------------------------------------------------------
    total drift:                               -0.000000      0.000000      0.000000
```

Step 10:

```
point 1
DAV:  13    -0.399339446106E+03   -0.22338E-06   -0.60719E-07 28504   0.577E-03
   1 F= -.39933945E+03 E0= -.39933945E+03  d E =0.000000E+00
  in kB       3.09796    -1.80309  -108.32608     0.00000    -0.00000     0.00000
  largest force 78.0 meV/Å
point 2
DAV:  11    -0.399342481929E+03   -0.19209E-07   -0.40953E-07 25984   0.637E-03
   1 F= -.39934248E+03 E0= -.39934248E+03  d E =0.000000E+00
  in kB      -2.74661     0.75299  -112.26746    -0.00000     0.00000     0.00000
  largest force 12.0 meV/Å
point 3
DAV:  10    -0.399343176895E+03    0.44711E-07   -0.19870E-07 23856   0.606E-03
   1 F= -.39934318E+03 E0= -.39934318E+03  d E =0.000000E+00
  in kB      -0.66466    -1.15144  -111.54916     0.00000    -0.00000     0.00000
  largest force 8.6 meV/Å
point 4
DAV:   8    -0.399343215558E+03   -0.22140E-06   -0.16485E-06 32088   0.893E-03
   1 F= -.39934322E+03 E0= -.39934322E+03  d E =0.000000E+00
  in kB      -0.83497    -0.84023  -111.25813     0.00000    -0.00000     0.00000
  largest force 5.8 meV/Å
```

The last point's cell, positions and forces are:

```
  volume of cell :      305.59
      direct lattice vectors                 reciprocal lattice vectors
     3.652104259  0.000000009  0.000000000     0.273814746  0.048333568 -0.000000000
     0.000000000  0.000000000  8.088615900    -0.000000000  0.000000000  0.123630546
     1.826052154-10.344777430  0.000000000     0.000000000 -0.096667135  0.000000000

 POSITION                                       TOTAL-FORCE (eV/Angst)
 -----------------------------------------------------------------------------------
      1.82605     -8.17207      6.06646         0.000000     -0.002409      0.000000
      3.65210     -2.17271      2.02215        -0.000000      0.002409      0.000000
      3.65210     -7.16371      2.02215        -0.000000      0.000830      0.000000
      1.82605     -3.18107      6.06646         0.000000     -0.000830     -0.000000
      1.82605      0.00000      4.04431         0.000000      0.000000     -0.000000
      1.82605      0.00000      0.00000         0.000000     -0.000000     -0.000000
      3.65210     -0.74683      6.06646         0.000000     -0.005773     -0.000000
      1.82605     -9.59795      2.02215        -0.000000      0.005773      0.000000
      1.82605     -4.65611      2.02215        -0.000000      0.002246     -0.000000
      3.65210     -5.68867      6.06646         0.000000     -0.002246      0.000000
 -----------------------------------------------------------------------------------
    total drift:                               -0.000000      0.000000      0.000000
```
